# The study of a defect in HSE06 for F1-1: Sr2CdSi6Pb3O18

Its self-consistent runs, the preliminary ones and those for corrections included. Energies and band edges depend on the cutoff and k-points, and different programs and functionals share no zero. A gap that is reported also takes in k-points off these meshes
| Program | Functional | Cutoff (eV) | Cell | Å³/atom | k-points | Energy (eV) | Band edges on its mesh (eV) | Pressure (GPa) | Largest force (eV/Å) |
| --- | --- | --- | --- | --- | --- | --- | --- | --- | --- |
| Our DFT code | r2scan+rvv10 | 500 | Sr4Pb6Cd2Si12O36 | 13.838 | 7 | −130441.27099 | 6.2788 10.4935 | −0.186 | 0.0589 |
| Our DFT code | r2scan+rvv10 | 500 | Sr4Pb6Cd2Si12O36 | 13.826 | 7 | −130441.27403 | 6.3005 10.5118 | −0.005 | 0.0033 |
| Our DFT code | r2scan+rvv10 | 500 | Sr4Pb6Cd2Si12O36 | 13.826 | 31 | −130441.27406 | 6.3167 10.4929 | −0.005 | 0.0033 |
| Our DFT code | r2scan (the frozen core as stored) | 500 | Sr4Pb6Cd2Si12O36 | 13.826 | 7 | −130486.01197 | 6.3147 10.5854 | 0.904 | 0.0870 |
| Our DFT code | r2scan (the frozen core as stored) | 500 | Sr4Pb6Cd2Si12O36 | 13.826 | 31 | −130486.01200 | 6.3308 10.5667 | 0.904 | 0.0870 |
| Our DFT code | r2scan (the frozen core as stored) | 500 | Sr4Pb6Cd2Si12O36 | 13.826 | 31 | −130486.01200 | 6.3308 10.5667 |  |  |
| Our DFT code | hse06 (the frozen core as stored) | 500 | Sr4Pb6Cd2Si12O36 | 13.826 | 6 | −130278.84872 | 5.7757 10.8500 |  |  |
| Our DFT code | r2scan (the frozen core as stored) | 500 | Sr4Pb6Cd2Si12O36 | 13.826 | 19 | −130486.01200 | 6.3331 10.5641 | 0.904 | 0.0870 |
| VASP | r2scan | 420 | Sr4Pb6Cd2Si12O36 | 13.826 | 19 | −919.39056 |  | −0.566 | 0.0631 |
| VASP | r2scan+rvv10 | 420 | Sr4Pb6Cd2Si12O36 | 13.826 | 19 | −907.78362 |  | −1.539 | 0.0846 |
| Our DFT code | r2scan | 500 | Sr4Pb6Cd2Si12O36 | 13.826 | 7 | −130486.01241 | 6.3177 10.5882 | 1.052 | 0.0541 |
| Our DFT code | r2scan | 500 | Sr4Pb6Cd2Si12O36 | 13.826 | 31 | −130486.01244 | 6.3338 10.5694 | 1.052 | 0.0541 |
| Our DFT code | r2scan | 500 | Sr4Pb6Cd2Si12O36 | 13.826 | 7 | −130486.01241 | 6.3177 10.5882 |  |  |

Its other runs
| Program | Run | Functional | Cutoff or basis | Atoms | k-mesh | Charge | Energy (eV) | Levels round the gap (eV) |
| --- | --- | --- | --- | --- | --- | --- | --- | --- |
| VASP | supercell | pbesol | 300 eV | 120 | one point |  | −876.31190 | 2.796 2.836 6.809 6.823 |
| VASP | supercell | pbesol | 300 eV | 120 | one point | +2 | −886.24712 | 2.894 2.960 4.205 6.666 |
| VASP | supercell | pbesol | 300 eV | 120 | one point |  | −878.98994 | 2.941 3.279 6.849 6.913 |
| VASP | supercell | pbesol | 300 eV | 120 | one point |  | −878.98914 | 2.939 3.281 6.848 6.912 |
| VASP | supercell | pbesol | 300 eV | 120 | one point |  | −878.98757 | 2.940 3.283 6.846 6.913 |
| VASP | supercell | pbesol | 300 eV | 120 | one point |  | −878.98535 | 2.943 3.256 6.845 6.912 |
| VASP | supercell | pbesol | 300 eV | 120 | one point |  | −878.98910 | 2.942 3.261 6.841 6.908 |
| VASP | supercell | pbesol | 300 eV | 120 | one point | +1 | −882.45287 | 2.934 3.458 6.844 6.898; 2.884 2.937 3.747 6.854 |
| VASP | supercell | pbesol | 300 eV | 120 | one point | +1 | −882.45275 | 2.949 3.404 6.840 6.899; 2.890 2.952 3.692 6.850 |
| VASP | supercell | pbesol | 300 eV | 120 | one point | +1 | −882.45406 | 2.944 3.433 6.843 6.896; 2.887 2.946 3.722 6.853 |
| VASP | supercell | r2scan+rvv10 | 420 eV | 120 | one point |  | −1815.56431 | 2.802 2.839 7.213 7.258 |
| VASP | supercell | r2scan+rvv10 | 420 eV | 120 | one point | +2 | −1859.03840 | 2.954 3.017 4.936 6.916 |
| VASP | supercell | r2scan+rvv10 | 420 eV | 120 | one point |  | −1851.21784 | 3.006 3.321 7.261 7.338 |
| VASP | supercell | r2scan+rvv10 | 420 eV | 120 | one point | +1 | −1854.89201 | 3.010 3.578 7.191 7.332; 2.950 3.013 4.146 7.206 |
| VASP | supercell | hse06 | 420 eV | 120 | one point | +2 | −1037.68309 | 2.415 2.480 5.225 7.241 |
| VASP | supercell | hse06 | 420 eV | 120 | one point |  | −1027.40259 | 2.261 2.301 7.536 7.570 |
| VASP | supercell | hse06 | 420 eV | 120 | one point | +1 | −1033.47547 | 2.479 3.057 7.503 7.649; 2.418 2.482 4.333 7.519 |
| VASP | supercell | hse06 | 420 eV | 120 | one point |  | −1029.92673 | 2.473 2.803 7.579 7.652 |
